# A search for the full decomposition for S2: MgCu2Se3O8

Its self-consistent runs, the preliminary ones and those for corrections included. Energies and band edges depend on the cutoff and k-points, and different programs and functionals share no zero
| Program | Functional | Cutoff (eV) | Cell | Å³/atom | k-points | Energy (eV) | Pressure (GPa) | Largest force (eV/Å) |
| --- | --- | --- | --- | --- | --- | --- | --- | --- |
| VASP | r2scan+rvv10 (spin) | 500 | Cu2O2 | 10.677 | 42 | −35.73753 |  | 0.0055 |
| VASP | r2scan+rvv10 (spin) | 600 | Cu2O2 | 10.638 | 57 | −35.72753 | −0.049 | 0.0028 |
| VASP | r2scan+rvv10 | 500 | Cu2O2 | 10.638 | 86 | −35.61277 |  | 0.0047 |
| VASP | r2scan+rvv10 (spin) | 500 | Cu2O2 | 10.638 | 86 | −35.73979 |  | 0.0046 |
| VASP | r2scan+rvv10 (spin) | 500 | Cu2O2 | 10.638 | 86 | −35.78829 |  | 0.0045 |
| VASP | r2scan+rvv10 (spin) | 500 | Cu4O4 | 10.638 | 48 | −71.57899 |  | 0.0021 |
| VASP | r2scan+rvv10 (spin) | 500 | Cu4O4 | 10.638 | 48 | −71.57279 |  | 0.0023 |
| VASP | r2scan+rvv10 (spin) | 500 | Cu4O4 | 10.638 | 50 | −71.60525 |  | 0.1669 |
| VASP | r2scan+rvv10 (spin) | 500 | Cu2O2 | 10.638 | 95 | −35.73916 |  | 0.0037 |
| VASP | r2scan+rvv10 (spin) | 500 | Cu8O8 | 10.638 | 24 | −143.19536 |  | 0.0030 |
| VASP | r2scan+rvv10 (spin) | 500 | Cu4O4 | 10.638 | 44 | −71.63943 |  | 0.0031 |
| VASP | r2scan+rvv10 (spin) | 500 | Cu2O2 | 10.638 | 88 | −35.73871 |  | 0.0046 |
| VASP | r2scan+rvv10 (spin) | 600 | Cu4O4 | 10.655 | 21 | −71.61340 | 0.177 | 0.0060 |
| VASP | r2scan+rvv10 | 600 | Cu2O2 | 10.623 | 57 | −35.60779 | −0.073 | 0.0115 |
| VASP | r2scan+rvv10 (spin) | 600 | Cu4O4 | 10.655 | 58 | −71.61332 | −0.104 | 0.0072 |
| VASP | r2scan+rvv10 | 600 | Cu2O2 | 10.623 | 728 | −35.60753 | −0.034 | 0.0119 |
| VASP | r2scan+rvv10 (spin) | 500 | Cu2Se4 | 19.558 | 16 | −78.63233 |  | 0.0204 |
| VASP | r2scan+rvv10 | 600 | Cu2Se4 | 19.260 | 20 | −78.58261 | −0.057 | 0.0054 |
| VASP | r2scan+rvv10 (spin) | 500 | Cu2Se4 | 19.260 | 45 | −78.63601 |  | 0.0057 |
| VASP | r2scan+rvv10 | 500 | Cu2Se4 | 19.260 | 45 | −78.63601 |  | 0.0052 |
| VASP | r2scan+rvv10 | 600 | Cu2Se4 | 19.260 | 81 | −78.63575 | −0.075 | 0.0221 |
| VASP | r2scan+rvv10 (spin) | 500 | Cu8Se8O24 | 12.931 | 6 | −369.04888 |  | 0.5861 |
| VASP | r2scan+rvv10 (spin) | 600 | Cu8Se8O24 | 12.491 | 6 | −369.20756 | −0.095 | 0.0059 |
| VASP | r2scan+rvv10 (spin) | 600 | Cu8Se8O24 | 12.491 | 22 | −369.20939 | −0.033 | 0.0094 |
| VASP | r2scan+rvv10 | 500 | Cu8Se8O24 | 12.491 | 9 | −367.02840 |  | 0.7482 |
| VASP | r2scan+rvv10 (spin) | 500 | Cu8Se8O24 | 12.491 | 9 | −369.27782 |  | 0.0231 |
| VASP | r2scan+rvv10 (spin) | 500 | Cu8Se8O24 | 12.491 | 9 | −369.39935 |  | 0.1947 |
| VASP | r2scan+rvv10 (spin) | 500 | Cu8Se8O24 | 12.491 | 9 | −369.24737 |  | 0.0429 |
| VASP | r2scan+rvv10 (spin) | 500 | Cu8Se8O24 | 12.491 | 9 | −369.42668 |  | 0.1843 |
| VASP | r2scan+rvv10 (spin) | 500 | Cu8Se8O24 | 12.491 | 9 | −369.44989 |  | 0.1802 |
| VASP | r2scan+rvv10 (spin) | 600 | Cu8Se8O24 | 12.524 | 5 | −369.40194 | 0.022 | 0.0282 |
| VASP | r2scan+rvv10 (spin) | 500 | Mg16Se16O48 | 13.776 | 4 | −714.86198 |  | 0.2123 |
| VASP | r2scan+rvv10 | 600 | Mg16Se16O48 | 13.354 | 3 | −715.04296 | −0.014 | 0.0189 |
| VASP | r2scan+rvv10 | 600 | Mg16Se16O48 | 13.354 | 9 | −715.04381 | −0.020 | 0.0185 |
| VASP | r2scan+rvv10 (spin) | 500 | Cu4Se4 | 19.697 | 7 | −100.33970 |  | 0.0917 |
| VASP | r2scan+rvv10 | 600 | Cu4Se4 | 19.409 | 14 | −100.39428 | 0.002 | 0.0152 |
| VASP | r2scan+rvv10 (spin) | 500 | Cu4Se4 | 19.409 | 25 | −100.38199 |  | 0.0775 |
| VASP | r2scan+rvv10 | 500 | Cu4Se4 | 19.409 | 25 | −100.38199 |  | 0.0776 |
| VASP | r2scan+rvv10 | 600 | Cu4Se4 | 19.409 | 50 | −100.36423 | 0.097 | 0.0505 |
| VASP | r2scan+rvv10 (spin) | 500 | Mg1Se1 | 20.523 | 10 | −21.12161 |  | 0.0000 |
| VASP | r2scan+rvv10 | 600 | Mg1Se1 | 20.338 | 8 | −21.08032 | −0.010 | 0.0000 |
| VASP | r2scan+rvv10 | 600 | Mg1Se1 | 20.338 | 29 | −21.13749 | −0.367 | 0.0000 |
